# Adsorption by DFT for F1-1: CoRe6Au

Its self-consistent runs, the preliminary ones and those for corrections included. Energies and band edges depend on the cutoff and k-points, and different programs and functionals share no zero. A gap that is reported also takes in k-points off these meshes
| Program | Functional | Cutoff (eV) | Cell | Å³/atom | k-points | Energy (eV) | Band edges on its mesh (eV) | Pressure (GPa) | Largest force (eV/Å) |
| --- | --- | --- | --- | --- | --- | --- | --- | --- | --- |
| Our DFT code | r2scan+rvv10 | 500 | Re12Co2Au2 | 14.180 | 16 | −167117.49804 |  | −0.388 | 0.0600 |
| Our DFT code | r2scan+rvv10 | 500 | Re12Co2Au2 | 14.167 | 42 | −167117.54725 |  | 0.014 | 0.0066 |
| Our DFT code | r2scan+rvv10 | 500 | Re12Co2Au2 | 14.167 | 80 | −167117.54060 |  | 0.052 | 0.0415 |
| Our DFT code | r2scan+rvv10 | 500 | Au2Re12Co2 | 33.517 | 20 | −167109.49362 |  | −2.114 | 0.0140 |
| Our DFT code | r2scan+rvv10 | 500 | Au4Re24Co4N1 | 32.501 | 4 | −334603.95409 |  | −2.104 | 0.9898 |
| Our DFT code | r2scan+rvv10 | 500 | Au4Re24Co4N1 | 32.501 | 4 | −334602.58138 |  | −2.040 | 0.5841 |
| Our DFT code | r2scan+rvv10 | 500 | Au4Re24Co4N1 | 32.501 | 5 | −334603.46473 |  | −1.820 | 0.8532 |
| Our DFT code | r2scan+rvv10 | 500 | Au4Re24Co4N1 | 32.501 | 7 | −334604.15350 |  | −2.094 | 0.0914 |
| Our DFT code | r2scan+rvv10 | 500 | Au4Re24Co4N1 | 32.501 | 10 | −334603.70182 |  | −1.768 | 0.1642 |
| Our DFT code | r2scan+rvv10 | 500 | Au4Re24Co4N1 | 32.501 | 13 | −334604.11244 |  | −2.078 | 0.0932 |
| Our DFT code | r2scan+rvv10 | 500 | Au4Re24Co4 | 33.517 | 13 | −334218.95043 |  | −2.099 | 0.0157 |
| Our DFT code | r2scan+rvv10 | 500 | Au4Re24Co4C1O1 | 31.545 | 5 | −335038.25083 |  | −2.234 | 0.7919 |
| Our DFT code | r2scan+rvv10 | 500 | Au4Re24Co4C1O1 | 31.545 | 4 | −335038.10131 |  | −2.057 | 1.2877 |
| Our DFT code | r2scan+rvv10 | 500 | Au4Re24Co4C1O1 | 31.545 | 10 | −335038.54950 |  | −2.070 | 0.0885 |
| Our DFT code | r2scan+rvv10 | 500 | Au4Re24Co4C1O1 | 31.545 | 7 | −335038.42667 |  | −1.683 | 0.1694 |
| Our DFT code | r2scan+rvv10 | 500 | Au4Re24Co4C1O1 | 31.545 | 20 | −335038.50664 |  | −2.055 | 0.0873 |
| Our DFT code | r2scan+rvv10 | 500 | N2 | 975.000 | 1 | −769.01641 | −10.5962 −1.4809 | 0.000 | 0.0023 |
| Our DFT code | r2scan+rvv10 | 500 | O1C1 | 975.000 | 1 | −817.71853 | −9.3263 −1.5214 | 0.000 | 0.0063 |
